# More states and competing phases in DFT: Zn4HI7

DFT here is VASP in r²SCAN+rVV10.

ZnH2, as DFT relaxed it:
P1; a 4.359, b 5.053, c 15.821, α 95.0, β 92.3, γ 90.0
Zn 0.168 0.786 0.585
Zn 0.668 0.536 0.584
Zn 0.809 0.743 0.420
Zn 0.309 0.993 0.420
Zn 0.168 0.286 0.586
Zn 0.668 0.036 0.586
Zn 0.809 0.243 0.420
Zn 0.309 0.494 0.422
H 0.321 0.546 0.055
H 0.303 0.016 0.951
H 0.246 0.022 0.190
H 0.341 0.088 0.226
H 0.276 0.465 0.781
H 0.187 0.417 0.816
H 0.226 0.489 0.088
H 0.202 0.939 0.919
H 0.820 0.980 0.055
H 0.700 0.506 0.919
H 0.746 0.583 0.190
H 0.842 0.537 0.226
H 0.770 0.914 0.780
H 0.690 0.976 0.817
H 0.727 0.056 0.087
H 0.805 0.450 0.951
Zn has 2 to 5 H at 3.15–4.28 Å; H–H contacts of 0.74–0.75 Å.

The relaxation of ZnH2 on the coarser k-mesh, printed by the script:
step   energy/eV  volume/Å³  force/(eV/Å)  pressure/GPa  cycles
   1  -120.90081    380.655         0.046        -1.193      11
   2  -120.91877    373.746        0.0566        -1.176      17
   3   -120.9365    366.564        0.0679        -1.037      16
   4  -120.96114    358.104        0.0614        -0.862      16
   5  -120.99419    347.351        0.0375        -0.468      16
   6  -121.01543    343.002        0.1344         0.154      14
   7  -121.01837    346.333         0.015        -0.085      16
   8  -121.09613    346.333        0.0846         0.154      12
   9  -121.09614    352.775        0.0968        -0.077      19
  10  -121.12015    350.657        0.0479        -0.208      15
  11  -121.11964    345.145        0.0341         0.053      14
  12  -121.12173     346.89        0.0248        -0.067      12

VASP's OSZICAR for ZnH2, on the final 8×7×2 k-mesh:
       N       E                     dE             d eps       ncg     rms          rms(c)
DAV:   1    -0.121237108168E+03   -0.12124E+03   -0.25857E+00 15531   0.234E+01    0.191E+00
DAV:   2    -0.121119420428E+03    0.11769E+00   -0.77259E-01 15000   0.228E+01    0.365E-01
DAV:   3    -0.121129063085E+03   -0.96427E-02   -0.12738E-01 14280   0.130E+01    0.248E-01
DAV:   4    -0.121128214944E+03    0.84814E-03   -0.10645E-02 15747   0.505E+00    0.129E-01
DAV:   5    -0.121128683928E+03   -0.46898E-03   -0.78042E-03 15144   0.413E+00    0.114E-01
DAV:   6    -0.121128258196E+03    0.42573E-03   -0.44562E-03 15981   0.316E+00    0.307E-02
DAV:   7    -0.121128283286E+03   -0.25090E-04   -0.10603E-03 16944   0.779E-01    0.279E-02
DAV:   8    -0.121128261212E+03    0.22074E-04   -0.31612E-04 14271   0.514E-01    0.147E-02
DAV:   9    -0.121128252947E+03    0.82653E-05   -0.75685E-05 15414   0.325E-01    0.113E-02
DAV:  10    -0.121128239181E+03    0.13766E-04   -0.16500E-05 10752   0.154E-01    0.600E-03
DAV:  11    -0.121128237457E+03    0.17241E-05   -0.21384E-05 12597   0.153E-01
   1 F= -.12112824E+03 E0= -.12112148E+03  d E =-.135071E-01

ZnHI, as DFT relaxed it:
C2221; a 4.799, b 12.415, c 4.540, α 90.0, β 90.0, γ 90.0
Zn 4a 0.818 0.000 0.000
H 4b 0.000 0.933 0.750
I 4b 0.500 0.853 0.250
Zn has 4 H/I at 1.65–2.64 Å.

The relaxation of ZnHI on the coarser k-mesh, printed by the script:
step  energy/eV  volume/Å³  force/(eV/Å)  pressure/GPa  cycles
   1  -74.40169     134.75        0.0986        -0.144       9
   2  -74.39996    137.461        0.0929        -0.456      14
   3  -74.40494    135.261        0.0051        -0.006      12

VASP's OSZICAR for ZnHI, on the final 5×5×4 k-mesh:
       N       E                     dE             d eps       ncg     rms          rms(c)
DAV:   1    -0.744391703832E+02   -0.74439E+02   -0.11291E+00  3684   0.192E+01    0.169E+00
DAV:   2    -0.744036469146E+02    0.35523E-01   -0.25879E-01  3600   0.197E+01    0.980E-01
DAV:   3    -0.744051017255E+02   -0.14548E-02   -0.15465E-02  4200   0.359E+00    0.534E-01
DAV:   4    -0.744050387617E+02    0.62964E-04   -0.25240E-03  3844   0.457E-01    0.515E-02
DAV:   5    -0.744050442095E+02   -0.54478E-05   -0.25344E-04  3848   0.296E-01    0.692E-02
DAV:   6    -0.744050443641E+02   -0.15457E-06   -0.13983E-05  3696   0.261E-02
   1 F= -.74405044E+02 E0= -.74405044E+02  d E =-.208230E-23

Zn2HI3, as DFT relaxed it:
C2221; a 4.913, b 13.843, c 10.535, α 90.0, β 90.0, γ 90.0
Zn 8c 0.795 0.212 0.858
H 4b 0.000 0.260 0.750
I 8c 0.989 0.138 0.438
I 4b 0.000 0.423 0.250
Zn has 4 H/I at 1.65–2.64 Å.

The relaxation of Zn2HI3 on the coarser k-mesh, printed by the script:
step   energy/eV  volume/Å³  force/(eV/Å)  pressure/GPa  cycles
   1  -192.68313    354.817        0.0679         0.128      11
   2  -192.68239    361.953        0.0706        -0.192      14
   3  -192.68728     358.25        0.0049         0.002      12

VASP's OSZICAR for Zn2HI3, on the final 5×4×2 k-mesh:
       N       E                     dE             d eps       ncg     rms          rms(c)
DAV:   1    -0.192752228369E+03   -0.19275E+03   -0.29031E+00  4552   0.210E+01    0.322E+00
DAV:   2    -0.192684995039E+03    0.67233E-01   -0.58598E-01  4064   0.220E+01    0.202E+00
DAV:   3    -0.192687885123E+03   -0.28901E-02   -0.47462E-02  4800   0.469E+00    0.803E-01
DAV:   4    -0.192687483947E+03    0.40118E-03   -0.65879E-03  4536   0.103E+00    0.110E-01
DAV:   5    -0.192687479736E+03    0.42108E-05   -0.53086E-04  4488   0.231E-01    0.137E-01
DAV:   6    -0.192687492980E+03   -0.13244E-04   -0.30416E-05  4000   0.460E-02    0.153E-01
DAV:   7    -0.192687457296E+03    0.35683E-04   -0.80588E-05  4456   0.138E-01    0.782E-02
DAV:   8    -0.192687457130E+03    0.16599E-06   -0.25414E-05  3336   0.459E-02
   1 F= -.19268746E+03 E0= -.19268746E+03  d E =-.104924E-10

Zn2H3I, as DFT relaxed it:
Pnma; a 13.158, b 6.572, c 4.679, α 90.0, β 90.0, γ 90.0
Zn 8d 0.310 0.034 0.858
H 8d 0.199 0.528 0.710
H 4c 0.359 0.250 0.742
I 4c 0.557 0.250 0.276
Zn has 4 H/I at 1.65–2.64 Å.

The relaxation of Zn2H3I on the coarser k-mesh, printed by the script:
step   energy/eV  volume/Å³  force/(eV/Å)  pressure/GPa  cycles
   1  -209.05508    407.276          0.13        -0.461      15
   2  -209.04373    399.173        0.1423        -0.182      14
   3  -209.07203    402.211         0.032         0.038       9
   4   -209.0769    404.093        0.0253         0.079      10
   5  -209.07923    404.638        0.0065        -0.042      11

VASP's OSZICAR for Zn2H3I, on the final 5×4×2 k-mesh:
       N       E                     dE             d eps       ncg     rms          rms(c)
DAV:   1    -0.209327027732E+03   -0.20933E+03   -0.36838E+00  5940   0.259E+01    0.279E+00
DAV:   2    -0.209176873599E+03    0.15015E+00   -0.11212E+00  5430   0.266E+01    0.147E+00
DAV:   3    -0.209183410162E+03   -0.65366E-02   -0.70010E-02  6465   0.483E+00    0.919E-01
DAV:   4    -0.209182070998E+03    0.13392E-02   -0.12017E-02  6960   0.110E+00    0.111E-01
DAV:   5    -0.209182096532E+03   -0.25534E-04   -0.24395E-03  6030   0.742E-01    0.130E-01
DAV:   6    -0.209182121010E+03   -0.24478E-04   -0.10457E-04  6090   0.840E-02    0.148E-01
DAV:   7    -0.209182035732E+03    0.85278E-04   -0.70148E-05  4980   0.638E-02    0.131E-01
DAV:   8    -0.209182060057E+03   -0.24325E-04   -0.68352E-05  5055   0.127E-01    0.124E-01
DAV:   9    -0.209182048778E+03    0.11278E-04   -0.48570E-05  4455   0.424E-02    0.993E-02
DAV:  10    -0.209182041831E+03    0.69470E-05   -0.59468E-06  2910   0.203E-02
   1 F= -.20918204E+03 E0= -.20918204E+03  d E =-.586071E-14

Zn5HI9, as DFT relaxed it:
P2; a 13.681, b 5.369, c 14.475, α 90.0, β 98.3, γ 90.0
Zn 2e 0.785 0.343 0.396
Zn 2e 0.571 0.843 0.294
Zn 2e 0.354 0.343 0.194
Zn 2e 0.138 0.860 0.096
Zn 1a 0.000 0.252 0.000
Zn 1b 0.000 0.842 0.500
H 2e 0.899 0.074 0.985
I 2e 0.934 0.089 0.348
I 2e 0.995 0.572 0.139
I 2e 0.719 0.592 0.244
I 2e 0.502 0.090 0.142
I 2e 0.721 0.587 0.958
I 2e 0.424 0.589 0.345
I 2e 0.212 0.086 0.252
I 2e 0.852 0.589 0.548
I 2e 0.638 0.090 0.446
Zn has 4 H/I at 1.67–2.65 Å.

The relaxation of Zn5HI9 on the coarser k-mesh, printed by the script:
step   energy/eV  volume/Å³  force/(eV/Å)  pressure/GPa  cycles
   1  -547.26464    1039.08        0.0827         0.144      11
   2   -547.2689    1059.98        0.0808         -0.14      12
   3  -547.27531   1052.106        0.0156         0.003      13

VASP's OSZICAR for Zn5HI9, on the final 4×2×2 k-mesh:
       N       E                     dE             d eps       ncg     rms          rms(c)
DAV:   1    -0.547370329469E+03   -0.54737E+03   -0.62668E+00  5790   0.169E+01    0.492E+00
DAV:   2    -0.547261280203E+03    0.10905E+00   -0.98243E-01  6450   0.165E+01    0.309E+00
DAV:   3    -0.547269680448E+03   -0.84002E-02   -0.15163E-01  6330   0.957E+00    0.993E-01
DAV:   4    -0.547268187073E+03    0.14934E-02   -0.35285E-02  6435   0.641E+00    0.217E-01
DAV:   5    -0.547269227416E+03   -0.10403E-02   -0.11904E-02  6120   0.124E+00    0.257E-01
DAV:   6    -0.547269352280E+03   -0.12486E-03   -0.12188E-03  5790   0.364E-01    0.277E-01
DAV:   7    -0.547269605861E+03   -0.25358E-03   -0.78026E-04  5400   0.115E+00    0.266E-01
DAV:   8    -0.547270080639E+03   -0.47478E-03   -0.14011E-03  6165   0.463E-01    0.192E-01
DAV:   9    -0.547269773577E+03    0.30706E-03   -0.27857E-04  6045   0.632E-01    0.145E-01
DAV:  10    -0.547269574187E+03    0.19939E-03   -0.23472E-04  4605   0.500E-01    0.108E-01
DAV:  11    -0.547269465573E+03    0.10861E-03   -0.21176E-04  4770   0.340E-01    0.803E-02
DAV:  12    -0.547269553861E+03   -0.88288E-04   -0.73298E-05  3285   0.402E-01    0.925E-02
DAV:  13    -0.547269328413E+03    0.22545E-03   -0.45337E-04  5355   0.679E-01    0.360E-02
DAV:  14    -0.547269311579E+03    0.16834E-04   -0.55941E-05  4305   0.223E-01    0.226E-02
DAV:  15    -0.547269312259E+03   -0.68089E-06   -0.17959E-05  3585   0.439E-02
   1 F= -.54726931E+03 E0= -.54726931E+03  d E =-.146384E-17

ZnI, as DFT relaxed it:
C2/m; a 15.389, b 4.113, c 9.845, α 90.0, β 127.1, γ 90.0
Zn 4i 0.044 0.000 0.146
Zn 4i 0.665 0.500 0.050
I 4i 0.183 0.000 0.780
I 4i 0.901 0.500 0.651
Zn has 2 or 3 I at 2.62–2.83 Å.

The relaxation of ZnI on the coarser k-mesh, printed by the script:
step   energy/eV  volume/Å³  force/(eV/Å)  pressure/GPa  cycles
   1  -134.61058    246.375        0.2663        -0.163      10
   2  -134.60982    251.321        0.2585        -0.337      12
   3  -134.62646    248.483        0.0119         0.058      11

VASP's OSZICAR for ZnI, on the final 6×3×3 k-mesh:
       N       E                     dE             d eps       ncg     rms          rms(c)
DAV:   1    -0.134710253409E+03   -0.13471E+03   -0.24615E+00  4112   0.279E+01    0.273E+00
DAV:   2    -0.134629612112E+03    0.80641E-01   -0.69736E-01  3656   0.247E+01    0.180E+00
DAV:   3    -0.134631381649E+03   -0.17695E-02   -0.45153E-02  3848   0.491E+00    0.993E-01
DAV:   4    -0.134631064816E+03    0.31683E-03   -0.58187E-03  3864   0.371E+00    0.124E-01
DAV:   5    -0.134630913372E+03    0.15144E-03   -0.14869E-03  4000   0.272E+00    0.630E-02
DAV:   6    -0.134630956731E+03   -0.43359E-04   -0.48036E-04  4512   0.365E-01    0.565E-02
DAV:   7    -0.134630961988E+03   -0.52567E-05   -0.16004E-04  3672   0.103E+00    0.140E-02
DAV:   8    -0.134630959738E+03    0.22507E-05   -0.46588E-05  3608   0.422E-01    0.980E-03
DAV:   9    -0.134630957366E+03    0.23717E-05   -0.78518E-06  2880   0.182E-01
   1 F= -.13463096E+03 E0= -.13463096E+03  d E =-.447050E-16
